# Searches of neighbouring compositions: BeCr2Pt2F12

DFT here is VASP in r²SCAN+rVV10. “The potential” is a learned interatomic potential.

BeCr3Pt2F15, as DFT relaxed it:
P-1; a 6.969, b 7.600, c 10.849, α 105.5, β 105.8, γ 100.0
Be 2i 0.239 0.900 0.066
Cr 2i 0.365 0.341 0.233
Cr 2i 0.976 0.325 0.779
Cr 2i 0.734 0.058 0.237
Pt 1f 0.500 0.000 0.500
Pt 1e 0.500 0.500 0.000
Pt 2i 0.791 0.668 0.483
F 2i 0.610 0.260 0.253
F 2i 0.851 0.533 0.788
F 2i 0.202 0.083 0.155
F 2i 0.007 0.351 0.615
F 2i 0.230 0.514 0.886
F 2i 0.400 0.329 0.412
F 2i 0.343 0.307 0.050
F 2i 0.720 0.138 0.677
F 2i 0.915 0.275 0.931
F 2i 0.553 0.591 0.311
F 2i 0.873 0.862 0.233
F 2i 0.468 0.891 0.130
F 2i 0.298 0.964 0.597
F 2i 0.786 0.092 0.078
F 2i 0.015 0.749 0.659
Be has 4 F at 1.55–1.58 Å; Cr has 6 F at 1.88–1.93 Å; Pt has 4 F at 1.96–2.00 Å.

The relaxation of BeCr3Pt2F15 on the coarser k-mesh, printed by the script:
step   energy/eV  volume/Å³  force/(eV/Å)  pressure/GPa  cycles
   1  -503.38921    519.467        0.1978         0.734      22
   2  -503.40435    509.137        0.1921          1.76      15
   3  -503.44218    513.317        0.0839        -0.297      15
   4  -503.44344    514.212        0.0639        -0.208      15
   5  -503.45354    513.689        0.0196         0.119      14

VASP's OSZICAR for BeCr3Pt2F15, on the final 4×4×3 k-mesh:
       N       E                     dE             d eps       ncg     rms          rms(c)
DAV:   1     0.113112299320E+05    0.11311E+05   -0.18159E+05 27216   0.223E+03
DAV:   2     0.180751322589E+04   -0.95037E+04   -0.90663E+04 32968   0.120E+03
DAV:   3    -0.297680678246E+03   -0.21052E+04   -0.19483E+04 44820   0.673E+02
DAV:   4    -0.654743466776E+03   -0.35706E+03   -0.32517E+03 48648   0.359E+02
DAV:   5    -0.704887498422E+03   -0.50144E+02   -0.46944E+02 47920   0.137E+02
DAV:   6    -0.713652910694E+03   -0.87654E+01   -0.81783E+01 48704   0.440E+01    0.138E+02
DAV:   7    -0.510217897525E+03    0.20344E+03   -0.11032E+02 44360   0.803E+01    0.877E+01
DAV:   8    -0.501937753361E+03    0.82801E+01   -0.77027E+01 46384   0.622E+01    0.503E+01
DAV:   9    -0.503946136442E+03   -0.20084E+01   -0.10801E+01 48432   0.202E+01    0.440E+01
DAV:  10    -0.504214057518E+03   -0.26792E+00   -0.21580E+00 47384   0.113E+01    0.232E+01
DAV:  11    -0.503426408651E+03    0.78765E+00   -0.30833E+00 45184   0.231E+01    0.893E+00
DAV:  12    -0.503468459858E+03   -0.42051E-01   -0.73325E-01 48296   0.407E+00    0.342E+00
DAV:  13    -0.503459441040E+03    0.90188E-02   -0.88156E-02 46592   0.276E+00    0.230E+00
DAV:  14    -0.503456122010E+03    0.33190E-02   -0.37745E-02 47816   0.122E+00    0.129E+00
DAV:  15    -0.503452079276E+03    0.40427E-02   -0.10385E-02 46960   0.148E+00    0.699E-01
DAV:  16    -0.503452355226E+03   -0.27595E-03   -0.34525E-03 46880   0.504E-01    0.357E-01
DAV:  17    -0.503452416904E+03   -0.61678E-04   -0.28483E-04 44976   0.146E-01    0.225E-01
DAV:  18    -0.503452454924E+03   -0.38020E-04   -0.96348E-05 32192   0.840E-02    0.226E-01
DAV:  19    -0.503452453025E+03    0.18994E-05   -0.10428E-04 29024   0.777E-02
   1 F= -.50345245E+03 E0= -.50345245E+03  d E =-.502005E-17  mag=    17.9992

BeF2, as DFT relaxed it:
P3121; a 4.625, b 4.625, c 5.103, α 90.0, β 90.0, γ 120.0
Be 3a 0.458 0.000 0.333
F 6c 0.409 0.286 0.228
Be has 4 F at 1.54–1.55 Å.

The relaxation of BeF2 on the coarser k-mesh, printed by the script:
step  energy/eV  volume/Å³  force/(eV/Å)  pressure/GPa  cycles
   1   -61.4806     98.811        0.0491        -0.389       7
   2  -61.49306     96.847        0.0432        -0.147       9
   3  -61.49302     92.295        0.0742        -0.159      11
   4  -61.49995      94.54        0.0062        -0.032      17

VASP's OSZICAR for BeF2, on the final 6×6×5 k-mesh:
       N       E                     dE             d eps       ncg     rms          rms(c)
DAV:   1    -0.615183457587E+02   -0.61518E+02   -0.98513E-01  2880   0.972E+00    0.852E-01
DAV:   2    -0.615028941962E+02    0.15452E-01   -0.49252E-02  4256   0.221E+00    0.396E-01
DAV:   3    -0.615003196820E+02    0.25745E-02   -0.63431E-03  3920   0.576E-01    0.204E-01
DAV:   4    -0.615001477589E+02    0.17192E-03   -0.15035E-03  4304   0.512E-01    0.573E-02
DAV:   5    -0.615000910010E+02    0.56758E-04   -0.20602E-04  4000   0.164E-01    0.136E-02
DAV:   6    -0.615000991180E+02   -0.81170E-05   -0.10938E-05  3440   0.280E-02    0.528E-03
DAV:   7    -0.615000988145E+02    0.30347E-06   -0.12371E-06  2368   0.142E-02
   1 F= -.61500099E+02 E0= -.61500099E+02  d E =-.765701E-25

The lowest states of the two searches for Be2Cr3Pt3F19, in the potential:
group  atoms  Å³/atom  meV/atom
C2/c      54    16.98       0.0
P-31c     54    17.18       3.4
P21/m     54    17.25       4.4
P-1       54    13.58      20.2
P21/m     54    13.64      21.8
P-1       54    13.70      23.0
P21/m     54    13.81      24.6
P1        54    13.89      27.4
Cc        54    15.59      27.8
P1        54    15.16      31.6
P1        54    16.65      35.5
P1        27    14.24      42.7

The lowest of them:
C2/c; a 10.154, b 17.859, c 10.114, α 90.0, β 90.7, γ 90.0
Be 8f 0.492 0.837 0.614
Cr 4b 0.500 0.000 0.500
Cr 4c 0.250 0.750 0.500
Cr 4d 0.750 0.750 0.500
Pt 8f 0.203 0.609 0.761
Pt 4e 0.000 0.790 0.750
F 8f 0.121 0.558 0.604
F 8f 0.099 0.793 0.582
F 8f 0.704 0.660 0.592
F 8f 0.324 0.707 0.158
F 8f 0.785 0.812 0.149
F 8f 0.362 0.970 0.117
F 8f 0.916 0.707 0.477
F 8f 0.964 0.582 0.386
F 8f 0.150 0.670 0.432
F 4e 0.500 0.801 0.750
Be has 4 F at 1.51–1.53 Å; Cr has 6 F at 1.87–1.92 Å; Pt has 4 F at 1.98–2.00 Å.

The lowest states of the two searches for BeCr3Pt3F17, in the potential:
group  atoms  Å³/atom  meV/atom
P1        24    13.98       0.0
P1        48    14.89       0.9
P1        24    13.28       5.6
R3        48    15.05       9.0
P1        24    13.54      11.3
P1        48    13.18      15.4
P1        48    14.15      15.5
P1        24    13.13      17.0
P1        48    13.12      20.1
P1        48    13.13      22.7
P1        24    14.36      23.4
P1        48    14.72      24.6

The lowest of them:
P1; a 5.149, b 7.015, c 9.549, α 80.1, β 82.2, γ 83.9
Be 0.143 0.863 0.030
Cr 0.615 0.653 0.192
Cr 0.111 0.414 0.409
Cr 0.999 0.192 0.768
Pt 0.945 0.816 0.588
Pt 0.423 0.482 0.903
Pt 0.395 0.941 0.512
F 0.572 0.732 0.636
F 0.181 0.715 0.924
F 0.383 0.416 0.505
F 0.687 0.549 0.018
F 0.325 0.081 0.675
F 0.399 0.857 0.097
F 0.821 0.443 0.289
F 0.665 0.253 0.867
F 0.222 0.146 0.380
F 0.099 0.070 0.947
F 0.904 0.313 0.586
F 0.905 0.810 0.142
F 0.998 0.678 0.424
F 0.320 0.506 0.234
F 0.856 0.959 0.751
F 0.154 0.418 0.789
F 0.500 0.791 0.356
Be has 4 F at 1.54–1.55 Å; Cr has 6 F at 1.78–1.97 Å; Pt has 3 or 4 F at 1.95–2.04 Å; Pt–Pt contacts of 2.53 Å.

The lowest states of the two searches for Be2Cr4Pt3F22, in the potential:
group  atoms  Å³/atom  meV/atom
P1        31    13.27       0.0
P1        31    13.96       4.0
P1        31    13.82       5.8
P1        31    13.81       6.2
P1        31    13.80       6.6
P1        31    13.82       7.0
P1        62    14.22      23.4
P1        62    13.77      23.7
P1        62    13.54      31.7
P1        62    13.39      35.3
P1        62    14.02      37.2
P1        62    13.77      37.9

The lowest of them:
P1; a 4.800, b 5.771, c 15.567, α 90.0, β 89.7, γ 72.5
Be 0.618 0.491 0.498
Be 0.618 0.992 0.498
Cr 0.258 0.082 0.690
Cr 0.260 0.081 0.306
Cr 0.258 0.581 0.690
Cr 0.260 0.581 0.306
Pt 0.020 0.391 0.009
Pt 0.928 0.914 0.123
Pt 0.188 0.849 0.889
F 0.774 0.202 0.498
F 0.412 0.046 0.577
F 0.422 0.041 0.417
F 0.422 0.540 0.417
F 0.291 0.573 0.971
F 0.412 0.540 0.577
F 0.510 0.769 0.719
F 0.507 0.769 0.272
F 0.290 0.073 0.971
F 0.506 0.269 0.722
F 0.507 0.269 0.272
F 0.098 0.123 0.194
F 0.011 0.394 0.338
F 0.100 0.116 0.803
F 0.005 0.395 0.661
F 0.755 0.207 0.051
F 0.008 0.894 0.659
F 0.010 0.893 0.338
F 0.756 0.708 0.050
F 0.098 0.620 0.194
F 0.100 0.626 0.803
F 0.771 0.703 0.499
Be has 4 F at 1.55–1.61 Å; Cr has 6 F at 1.89–1.91 Å; Pt has 4 F at 1.99 Å.

The lowest states of the two searches for Be2Cr3Pt4F21, in the potential:
group  atoms  Å³/atom  meV/atom
P-1       30    13.04       0.0
P1        30    13.99       2.9
P-1       30    13.71       6.9
P-1       30    13.73       6.9
P-1       30    14.35      10.2
P-1       30    14.31      10.2
P1        30    14.35      12.9
P1        60    13.93      20.9
P1        60    13.71      21.0
P1        60    13.84      21.8
P1        30    14.47      23.8
P1        60    13.86      27.0

The lowest of them:
P-1; a 6.574, b 6.723, c 9.528, α 98.8, β 101.6, γ 103.9
Be 2i 0.993 0.729 0.022
Cr 2i 0.073 0.112 0.279
Cr 1e 0.500 0.500 0.000
Pt 2i 0.351 0.677 0.661
Pt 2i 0.412 0.201 0.638
F 2i 0.656 0.301 0.547
F 2i 0.140 0.886 0.165
F 2i 0.751 0.717 0.012
F 2i 0.662 0.681 0.704
F 2i 0.959 0.315 0.381
F 2i 0.423 0.655 0.158
F 2i 0.059 0.828 0.897
F 2i 0.780 0.960 0.552
F 1c 0.000 0.500 0.000
F 2i 0.654 0.374 0.139
F 2i 0.176 0.101 0.727
Be has 4 F at 1.54–1.56 Å; Cr has 6 F at 1.88–1.93 Å; Pt has 4 F at 1.95–2.01 Å.

The lowest states of the two searches for BeCr3Pt2F15, in the potential:
group  atoms  Å³/atom  meV/atom
P-1       42    12.37       0.0
P-1       42    12.37       0.0
P-1       42    12.13       3.0
P-1       42    12.12       3.0
P-1       42    12.44       5.3
P-1       42    12.44       5.3
P-1       42    12.20       8.8
P-1       42    12.09      12.2
P-1       42    12.09      12.2
P-1       42    12.37      12.7
Imm2      42    15.07      13.5
P-1       42    12.48      17.4

The lowest of them:
P-1; a 6.983, b 7.639, c 10.867, α 105.4, β 105.9, γ 99.5
Be 2i 0.241 0.902 0.067
Cr 2i 0.366 0.341 0.234
Cr 2i 0.975 0.324 0.779
Cr 2i 0.734 0.056 0.236
Pt 1f 0.500 0.000 0.500
Pt 1e 0.500 0.500 0.000
Pt 2i 0.793 0.666 0.482
F 2i 0.607 0.255 0.254
F 2i 0.846 0.529 0.786
F 2i 0.206 0.085 0.155
F 2i 0.009 0.351 0.618
F 2i 0.227 0.508 0.887
F 2i 0.395 0.330 0.411
F 2i 0.348 0.312 0.054
F 2i 0.722 0.140 0.674
F 2i 0.909 0.270 0.928
F 2i 0.554 0.585 0.312
F 2i 0.874 0.862 0.230
F 2i 0.469 0.893 0.130
F 2i 0.304 0.972 0.601
F 2i 0.785 0.092 0.078
F 2i 0.018 0.756 0.658
Be has 4 F at 1.55–1.57 Å; Cr has 6 F at 1.87–1.92 Å; Pt has 4 F at 1.95–2.00 Å.

The lowest states of the two searches for BeCr2Pt3F14, in the potential:
group  atoms  Å³/atom  meV/atom
P1        40    12.99       0.0
Cc        40    13.03       0.3
P1        20    14.28       3.5
P1        20    14.48       5.4
P1        40    14.94       8.9
P1        20    14.66      10.0
P1        20    14.39      11.0
P1        20    13.01      13.2
P1        20    14.41      13.5
P1        40    13.13      16.2
P1        40    13.07      16.4
P1        20    13.09      20.5

The lowest of them:
P1; a 3.815, b 8.932, c 15.482, α 97.1, β 97.1, γ 90.0
Be 0.600 0.478 0.838
Be 0.011 0.033 0.657
Cr 0.190 0.751 0.518
Cr 0.691 0.250 0.516
Cr 0.421 0.262 0.978
Cr 0.918 0.760 0.977
Pt 0.252 0.035 0.151
Pt 0.347 0.974 0.342
Pt 0.349 0.476 0.343
Pt 0.251 0.537 0.153
Pt 0.026 0.525 0.690
Pt 0.584 0.987 0.805
F 0.689 0.750 0.517
F 0.192 0.250 0.516
F 0.477 0.178 0.086
F 0.129 0.831 0.409
F 0.640 0.333 0.409
F 0.966 0.680 0.086
F 0.447 0.458 0.043
F 0.163 0.555 0.454
F 0.653 0.053 0.451
F 0.954 0.957 0.041
F 0.534 0.111 0.266
F 0.516 0.400 0.229
F 0.060 0.900 0.228
F 0.079 0.612 0.267
F 0.922 0.262 0.979
F 0.418 0.761 0.978
F 0.260 0.666 0.625
F 0.395 0.356 0.874
F 0.882 0.845 0.870
F 0.770 0.156 0.620
F 0.198 0.948 0.583
F 0.380 0.067 0.913
F 0.861 0.564 0.912
F 0.715 0.445 0.581
F 0.349 0.597 0.798
F 0.801 0.915 0.697
F 0.789 0.397 0.762
F 0.277 0.115 0.732
Be has 4 F at 1.54–1.56 Å; Cr has 6 F at 1.89–1.91 Å; Pt has 4 F at 1.98–2.00 Å.
